# The sliding calculation for S24: TiMn2Se4O2

Its self-consistent runs
| Program | Functional | Cutoff (eV) | Cell | Å³/atom | k-points | Energy (eV) | Pressure (GPa) | Largest force (eV/Å) |
| --- | --- | --- | --- | --- | --- | --- | --- | --- |
| VASP | r2scan+rvv10 (spin) | 600 | Mn4Ti2O4Se8 | 20.213 | 301 | −255.99446 | 0.040 | 0.0414 |
| VASP | r2scan+rvv10 (spin) | 600 | Mn4Ti2O4Se8 | 20.622 | 301 | −255.93683 | 0.165 | 0.3746 |
| VASP | r2scan+rvv10 (spin) | 600 | Mn4Ti2O4Se8 | 20.432 | 301 | −255.98372 | −0.117 | 0.1359 |
| VASP | r2scan+rvv10 (spin) | 600 | Mn4Ti2O4Se8 | 20.795 | 301 | −255.94827 | 0.007 | 0.2554 |
| VASP | r2scan+rvv10 (spin) | 600 | Mn4Ti2O4Se8 | 20.564 | 301 | −255.60601 | 0.349 | 0.4245 |
| VASP | r2scan+rvv10 (spin) | 600 | Mn4Ti2O4Se8 | 21.018 | 301 | −255.72853 | −0.073 | 0.3065 |
| VASP | r2scan+rvv10 (spin) | 600 | Mn4Ti2O4Se8 | 21.237 | 301 | −255.73716 | −0.181 | 0.2885 |
| VASP | r2scan+rvv10 (spin) | 600 | Mn4Ti2O4Se8 | 20.388 | 301 | −255.42836 | 0.736 | 0.9586 |
| VASP | r2scan+rvv10 (spin) | 600 | Mn4Ti2O4Se8 | 21.009 | 301 | −255.70900 | 0.006 | 0.2758 |
| VASP | r2scan+rvv10 (spin) | 600 | Mn4Ti2O4Se8 | 21.458 | 301 | −255.72989 | −0.212 | 0.2622 |
| VASP | r2scan+rvv10 (spin) | 600 | Mn4Ti2O4Se8 | 21.312 | 301 | −255.73225 | −0.160 | 0.2595 |
| VASP | r2scan+rvv10 (spin) | 600 | Mn4Ti2O4Se8 | 20.272 | 301 | −255.86404 | 0.188 | 0.3035 |
| VASP | r2scan+rvv10 (spin) | 600 | Mn4Ti2O4Se8 | 20.498 | 301 | −255.88798 | −0.011 | 0.2631 |
| VASP | r2scan+rvv10 (spin) | 600 | Mn4Ti2O4Se8 | 20.593 | 301 | −255.84278 | 0.002 | 0.3105 |
| VASP | r2scan+rvv10 (spin) | 600 | Mn4Ti2O4Se8 | 20.773 | 301 | −255.85775 | −0.118 | 0.2777 |
| VASP | r2scan+rvv10 (spin) | 600 | Mn4Ti2O4Se8 | 20.578 | 301 | −255.70410 | 0.401 | 0.3479 |
| VASP | r2scan+rvv10 (spin) | 600 | Mn4Ti2O4Se8 | 20.990 | 301 | −255.79273 | −0.026 | 0.2101 |
| VASP | r2scan+rvv10 (spin) | 600 | Mn4Ti2O4Se8 | 20.447 | 301 | −255.50067 | 0.741 | 0.9631 |
| VASP | r2scan+rvv10 (spin) | 600 | Mn4Ti2O4Se8 | 21.062 | 301 | −255.74940 | −0.006 | 0.2498 |
| VASP | r2scan+rvv10 (spin) | 600 | Mn4Ti2O4Se8 | 21.308 | 301 | −255.76015 | −0.146 | 0.2537 |
| VASP | r2scan+rvv10 (spin) | 600 | Mn4Ti2O4Se8 | 20.447 | 301 | −255.74067 | 0.390 | 0.3117 |
| VASP | r2scan+rvv10 (spin) | 600 | Mn4Ti2O4Se8 | 20.849 | 301 | −255.82189 | −0.025 | 0.2082 |
| VASP | r2scan+rvv10 (spin) | 600 | Mn4Ti2O4Se8 | 20.345 | 301 | −255.64085 | 0.643 | 0.6553 |
| VASP | r2scan+rvv10 (spin) | 600 | Mn4Ti2O4Se8 | 20.853 | 301 | −255.79519 | 0.034 | 0.2486 |
| VASP | r2scan+rvv10 (spin) | 600 | Mn4Ti2O4Se8 | 21.036 | 301 | −255.80198 | −0.089 | 0.2226 |
| VASP | r2scan+rvv10 (spin) | 600 | Mn4Ti2O4Se8 | 20.622 | 301 | −255.76451 | 0.341 | 0.3962 |
| VASP | r2scan+rvv10 (spin) | 600 | Mn4Ti2O4Se8 | 21.005 | 301 | −255.83576 | −0.040 | 0.2793 |
| VASP | r2scan+rvv10 (spin) | 600 | Mn4Ti2O4Se8 | 20.622 | 301 | −255.63607 | 0.545 | 0.9750 |
| VASP | r2scan+rvv10 (spin) | 600 | Mn4Ti2O4Se8 | 21.156 | 301 | −255.79380 | −0.035 | 0.3173 |
| VASP | r2scan+rvv10 (spin) | 600 | Mn4Ti2O4Se8 | 20.608 | 301 | −255.74647 | 0.095 | 0.3535 |
| VASP | r2scan+rvv10 (spin) | 600 | Mn4Ti2O4Se8 | 20.893 | 301 | −255.78823 | −0.112 | 0.3061 |
| VASP | r2scan+rvv10 (spin) | 600 | Mn4Ti2O4Se8 | 20.155 | 301 | −255.63969 | 0.488 | 0.5376 |
| VASP | r2scan+rvv10 (spin) | 600 | Mn4Ti2O4Se8 | 20.624 | 301 | −255.78366 | 0.007 | 0.2432 |
| VASP | r2scan+rvv10 (spin) | 600 | Mn4Ti2O4Se8 | 20.986 | 301 | −255.79834 | −0.187 | 0.2519 |
| VASP | r2scan+rvv10 (spin) | 600 | Mn4Ti2O4Se8 | 20.549 | 301 | −255.82512 | 0.167 | 0.5506 |
| VASP | r2scan+rvv10 (spin) | 600 | Mn4Ti2O4Se8 | 20.824 | 301 | −255.86165 | −0.057 | 0.2641 |
| VASP | r2scan+rvv10 (spin) | 600 | Mn4Ti2O4Se8 | 20.359 | 301 | −255.82428 | 0.052 | 0.2064 |
| VASP | r2scan+rvv10 (spin) | 600 | Mn4Ti2O4Se8 | 20.558 | 301 | −255.84294 | −0.094 | 0.1932 |
| VASP | r2scan+rvv10 (spin) | 600 | Mn4Ti2O4Se8 | 20.403 | 301 | −255.57669 | 0.414 | 0.7947 |
| VASP | r2scan+rvv10 (spin) | 600 | Mn4Ti2O4Se8 | 20.906 | 301 | −255.74467 | −0.053 | 0.2944 |
| VASP | r2scan+rvv10 (spin) | 600 | Mn4Ti2O4Se8 | 21.280 | 301 | −255.76083 | −0.221 | 0.2646 |
| VASP | r2scan+rvv10 (spin) | 600 | Mn4Ti2O4Se8 | 20.169 | 301 | −255.78724 | 0.274 | 0.3438 |
| VASP | r2scan+rvv10 (spin) | 600 | Mn4Ti2O4Se8 | 20.482 | 301 | −255.84198 | −0.006 | 0.2136 |
| VASP | r2scan+rvv10 (spin) | 600 | Mn4Ti2O4Se8 | 20.662 | 301 | −255.84778 | −0.117 | 0.2041 |
| VASP | r2scan+rvv10 (spin) | 600 | Mn4Ti2O4Se8 | 20.461 | 301 | −255.77183 | 0.190 | 0.2403 |
| VASP | r2scan+rvv10 (spin) | 600 | Mn4Ti2O4Se8 | 20.741 | 301 | −255.81089 | −0.049 | 0.2064 |
| VASP | r2scan+rvv10 (spin) | 600 | Mn4Ti2O4Se8 | 20.637 | 301 | −255.92278 | 0.076 | 0.3253 |
| VASP | r2scan+rvv10 (spin) | 600 | Mn4Ti2O4Se8 | 20.736 | 301 | −255.92662 | −0.011 | 0.3166 |
| VASP | r2scan+rvv10 (spin) | 600 | Mn4Ti2O4Se8 | 20.608 | 301 | −255.84067 | 0.117 | 0.2990 |
| VASP | r2scan+rvv10 (spin) | 600 | Mn4Ti2O4Se8 | 20.838 | 301 | −255.86523 | −0.068 | 0.2856 |
| VASP | r2scan+rvv10 (spin) | 600 | Mn4Ti2O4Se8 | 20.549 | 301 | −255.59221 | 0.512 | 0.4015 |
| VASP | r2scan+rvv10 (spin) | 600 | Mn4Ti2O4Se8 | 21.061 | 301 | −255.74475 | −0.042 | 0.2653 |
| VASP | r2scan+rvv10 (spin) | 600 | Mn4Ti2O4Se8 | 21.223 | 301 | −255.75062 | −0.135 | 0.2519 |
| VASP | r2scan+rvv10 (spin) | 600 | Mn4Ti2O4Se8 | 20.476 | 301 | −255.44904 | 0.869 | 0.9825 |
| VASP | r2scan+rvv10 (spin) | 600 | Mn4Ti2O4Se8 | 21.123 | 301 | −255.72879 | 0.016 | 0.2438 |
| VASP | r2scan+rvv10 (spin) | 600 | Mn4Ti2O4Se8 | 21.385 | 301 | −255.74065 | −0.136 | 0.2510 |
| VASP | r2scan+rvv10 (spin) | 600 | Mn4Ti2O4Se8 | 20.257 | 301 | −255.92675 | 0.218 | 0.2478 |
| VASP | r2scan+rvv10 (spin) | 600 | Mn4Ti2O4Se8 | 20.454 | 301 | −255.94297 | 0.029 | 0.2102 |
| VASP | r2scan+rvv10 (spin) | 600 | Mn4Ti2O4Se8 | 20.578 | 301 | −255.71473 | 0.314 | 0.7568 |
| VASP | r2scan+rvv10 (spin) | 600 | Mn4Ti2O4Se8 | 20.986 | 301 | −255.80608 | −0.055 | 0.2982 |
| VASP | r2scan+rvv10 (spin) | 600 | Mn4Ti2O4Se8 | 21.131 | 301 | −255.81037 | −0.135 | 0.2682 |
| VASP | r2scan+rvv10 (spin) | 600 | Mn4Ti2O4Se8 | 20.564 | 301 | −255.59646 | 0.610 | 0.9917 |
| VASP | r2scan+rvv10 (spin) | 600 | Mn4Ti2O4Se8 | 21.128 | 301 | −255.78296 | −0.028 | 0.2964 |
| VASP | r2scan+rvv10 (spin) | 600 | Mn4Ti2O4Se8 | 21.264 | 301 | −255.78749 | −0.110 | 0.2583 |
| VASP | r2scan+rvv10 (spin) | 600 | Mn4Ti2O4Se8 | 21.186 | 301 | −255.91304 | −0.247 | 0.2589 |
| VASP | r2scan+rvv10 (spin) | 600 | Mn4Ti2O4Se8 | 20.342 | 301 | −255.90967 | 0.432 | 0.6059 |
| VASP | r2scan+rvv10 (spin) | 600 | Mn4Ti2O4Se8 | 20.679 | 301 | −255.96612 | 0.039 | 0.2536 |
| VASP | r2scan+rvv10 (spin) | 600 | Mn4Ti2O4Se8 | 20.317 | 301 | −255.87569 | 0.093 | 0.2695 |
| VASP | r2scan+rvv10 (spin) | 600 | Mn4Ti2O4Se8 | 20.476 | 301 | −255.88748 | −0.033 | 0.2459 |
| VASP | r2scan+rvv10 (spin) | 600 | Mn4Ti2O4Se8 | 20.491 | 301 | −255.62024 | 0.413 | 0.6021 |
| VASP | r2scan+rvv10 (spin) | 600 | Mn4Ti2O4Se8 | 20.957 | 301 | −255.75396 | −0.042 | 0.2663 |
| VASP | r2scan+rvv10 (spin) | 600 | Mn4Ti2O4Se8 | 21.227 | 301 | −255.76446 | −0.179 | 0.2591 |
| VASP | r2scan+rvv10 (spin) | 600 | Mn4Ti2O4Se8 | 20.770 | 301 | −255.62841 | 0.286 | 0.5145 |
| VASP | r2scan+rvv10 (spin) | 600 | Mn4Ti2O4Se8 | 21.173 | 301 | −255.72239 | −0.058 | 0.2575 |
| VASP | r2scan+rvv10 (spin) | 600 | Mn4Ti2O4Se8 | 21.388 | 301 | −255.73049 | −0.165 | 0.2582 |
